# A search for the first reaction for F1-1: Ti2Si3Se9O

Its self-consistent runs, the preliminary ones and those for corrections included. Energies and band edges depend on the cutoff and k-points, and different programs and functionals share no zero
| Program | Functional | Cutoff (eV) | Cell | Å³/atom | k-points | Energy (eV) | Pressure (GPa) | Largest force (eV/Å) |
| --- | --- | --- | --- | --- | --- | --- | --- | --- |
| VASP | r2scan+rvv10 (spin) | 500 | Si3O6 | 12.652 | 13 | −88.07432 |  | 0.0494 |
| VASP | r2scan+rvv10 | 600 | Si3O6 | 12.206 | 7 | −88.09408 | −0.076 | 0.0245 |
| VASP | r2scan+rvv10 | 600 | Si3O6 | 12.206 | 27 | −88.09413 | −0.072 | 0.0242 |
| VASP | r2scan+rvv10 (spin) | 500 | Si4Se8 | 28.550 | 8 | −154.07810 |  | 0.0555 |
| VASP | r2scan+rvv10 | 600 | Si4Se8 | 26.766 | 6 | −154.13679 | 0.024 | 0.0062 |
| VASP | r2scan+rvv10 | 600 | Si4Se8 | 26.777 | 6 | −154.13683 | −0.001 | 0.0019 |
| VASP | r2scan+rvv10 | 600 | Si4Se8 | 26.777 | 24 | −154.15522 | 0.007 | 0.0140 |
| VASP | r2scan+rvv10 (spin) | 500 | Ti1Se2 | 23.178 | 12 | −47.06213 |  | 0.1038 |
| VASP | r2scan+rvv10 | 600 | Ti1Se2 | 22.081 | 24 | −47.12105 | −0.026 | 0.0028 |
| VASP | r2scan+rvv10 (spin) | 500 | Ti1Se2 | 22.081 | 50 | −47.12817 |  | 0.0395 |
| VASP | r2scan+rvv10 | 500 | Ti1Se2 | 22.081 | 50 | −47.12817 |  | 0.0394 |
| VASP | r2scan+rvv10 | 600 | Ti1Se2 | 22.081 | 202 | −47.13847 | 0.206 | 0.0522 |
| VASP | r2scan+rvv10 (spin) | 500 | Si2Se4 | 31.674 | 8 | −76.92326 |  | 0.0597 |
| VASP | r2scan+rvv10 | 600 | Si2Se4 | 28.003 | 8 | −76.99636 | 0.027 | 0.0018 |
| VASP | r2scan+rvv10 | 600 | Si2Se4 | 28.027 | 8 | −76.99661 | 0.007 | 0.0023 |
| VASP | r2scan+rvv10 | 600 | Si2Se4 | 28.027 | 27 | −76.99295 | 0.039 | 0.0080 |
| VASP | r2scan+rvv10 (spin) | 500 | Se10Ti2 | 25.717 | 9 | −179.17264 |  | 0.1668 |
| VASP | r2scan+rvv10 | 600 | Se10Ti2 | 24.358 | 9 | −179.27842 | 0.055 | 0.0071 |
| VASP | r2scan+rvv10 | 600 | Se10Ti2 | 24.358 | 28 | −179.22489 | 0.107 | 0.0548 |
| VASP | r2scan+rvv10 | 600 | Se10Ti2 | 24.358 | 23 | −179.26967 | 0.110 | 0.0870 |
